# HSE06 under pressure for S16: KGdAl8O14

Its self-consistent runs, the preliminary ones and those for corrections included. Energies and band edges depend on the cutoff and k-points, and different programs and functionals share no zero. A gap that is reported also takes in k-points off these meshes
| Program | Functional | Cutoff (eV) | Cell | Å³/atom | k-points | Energy (eV) | Band edges on its mesh (eV) | Pressure (GPa) | Largest force (eV/Å) |
| --- | --- | --- | --- | --- | --- | --- | --- | --- | --- |
| Our DFT code | r2scan+rvv10 (spin) | 500 | K1Gd1Al8O14 | 9.648 | 64 | −23203.15167 | 8.4919 12.1760 | 0.221 | 0.0004 |
| Our DFT code | r2scan+rvv10 (spin) | 500 | K1Gd1Al8O14 | 9.745 | 64 | −23203.12805 | 8.3230 12.0443 | −1.558 | 0.0017 |
| Our DFT code | r2scan+rvv10 (spin) | 500 | K1Gd1Al8O14 | 9.745 | 64 | −23203.12837 | 8.3770 12.0222 | −1.624 | 0.0021 |
| Our DFT code | r2scan+rvv10 (spin) | 500 | K1Gd1Al8O14 | 9.745 | 64 | −23203.12863 | 8.3814 11.9915 | −1.819 | 0.0010 |
| Our DFT code | r2scan+rvv10 (spin) | 500 | K1Gd1Al8O14 | 9.648 | 64 | −23203.14201 | 8.4941 12.1620 | 0.183 | 0.0016 |
| Our DFT code | r2scan+rvv10 (spin) | 500 | K1Gd1Al8O14 | 9.457 | 64 | −23203.08877 | 8.7676 12.4898 | 4.233 | 0.0009 |
| Our DFT code | r2scan+rvv10 (spin) | 500 | K1Gd1Al8O14 | 9.843 | 64 | −23203.10360 | 8.2213 11.8728 | −3.458 | 0.0016 |
| Our DFT code | hse06 (spin) | 500 | K1Gd1Al8O14 | 9.648 | 11 | −23155.36081 | 7.6187 14.1650 |  |  |
| Our DFT code | r2scan+rvv10 (spin) | 500 | K1Gd1Al8O14 | 9.457 | 64 | −23203.08877 | 8.7676 12.4899 |  |  |
| Our DFT code | r2scan+rvv10 (spin) | 500 | K1Gd1Al8O14 | 9.648 | 64 | −23203.15167 | 8.4919 12.1761 |  |  |
| Our DFT code | r2scan+rvv10 (spin) | 500 | K1Gd1Al8O14 | 9.843 | 64 | −23203.10360 | 8.2213 11.8729 |  |  |
| Our DFT code | hse06 (spin) | 500 | K1Gd1Al8O14 | 9.457 | 11 | −23155.26914 | 7.8914 14.4785 |  |  |
| Our DFT code | hse06 (spin) | 500 | K1Gd1Al8O14 | 9.648 | 11 | −23155.36031 | 7.6195 14.1632 |  |  |
| Our DFT code | hse06 (spin) | 500 | K1Gd1Al8O14 | 9.843 | 11 | −23155.34198 | 7.3526 13.7222 |  |  |
